# A search under pressure: Zn3BP3O12

DFT here is VASP in r²SCAN+rVV10.

S3 at 5 GPa, as DFT relaxed it:
P1; a 4.472, b 6.222, c 7.807, α 68.9, β 88.5, γ 74.4
Zn 0.609 0.430 0.097
Zn 0.692 0.535 0.487
Zn 0.764 0.952 0.636
B 0.201 0.089 0.061
P 0.797 0.841 0.069
P 0.233 0.156 0.382
P 0.241 0.445 0.760
O 0.990 0.188 0.518
O 0.070 0.260 0.883
O 0.125 0.867 0.093
O 0.356 0.562 0.874
O 0.764 0.620 0.225
O 0.993 0.633 0.610
O 0.395 0.351 0.323
O 0.464 0.907 0.466
O 0.047 0.180 0.202
O 0.501 0.317 0.672
O 0.542 0.061 0.083
O 0.740 0.809 0.893
Zn has 4 or 5 O at 1.89–2.21 Å; B has 4 O at 1.43–1.49 Å; P has 4 O at 1.49–1.59 Å.

VASP's OSZICAR for S3 at 5 GPa, and the stress from its OUTCAR, to which the script adds a correction for the finite basis (the Pulay stress):
       N       E                     dE             d eps       ncg     rms          rms(c)
DAV:   1    -0.171093808921E+03   -0.17109E+03   -0.40143E+00 11224   0.255E+01    0.272E+00
DAV:   2    -0.170946470369E+03    0.14734E+00   -0.74612E-01 11008   0.284E+01    0.152E+00
DAV:   3    -0.170951243207E+03   -0.47728E-02   -0.13565E-01 13368   0.494E+00    0.114E+00
DAV:   4    -0.170951501471E+03   -0.25826E-03   -0.83876E-03 11808   0.116E+00    0.438E-01
DAV:   5    -0.170951276008E+03    0.22546E-03   -0.13053E-03 12240   0.761E-01    0.658E-02
DAV:   6    -0.170951298760E+03   -0.22752E-04   -0.47939E-04 12968   0.294E-01    0.305E-02
DAV:   7    -0.170951293934E+03    0.48256E-05   -0.49148E-05 10224   0.797E-02
   1 F= -.17095129E+03 E0= -.17095129E+03  d E =-.195167E-23
  in kB      46.53149    46.51977    46.86609    -0.19907    -0.17319    -0.47988
  external pressure =       46.64 kB  Pullay stress =        0.00 kB

S4 at 5 GPa, as DFT relaxed it:
Pc; a 4.462, b 14.604, c 6.194, α 90.0, β 105.7, γ 90.0
Zn 2a 0.361 0.265 0.457
Zn 2a 0.191 0.963 0.275
Zn 2a 0.292 0.463 0.729
B 2a 0.759 0.247 0.096
P 2a 0.163 0.747 0.350
P 2a 0.690 0.904 0.809
P 2a 0.764 0.407 0.312
O 2a 0.924 0.975 0.934
O 2a 0.193 0.166 0.728
O 2a 0.873 0.158 0.181
O 2a 0.568 0.152 0.471
O 2a 0.432 0.953 0.635
O 2a 0.421 0.256 0.079
O 2a 0.837 0.264 0.888
O 2a 0.021 0.477 0.400
O 2a 0.217 0.669 0.206
O 2a 0.930 0.683 0.755
O 2a 0.603 0.621 0.987
O 2a 0.531 0.443 0.103
Zn has 4 or 5 O at 1.89–2.29 Å; B has 4 O at 1.43–1.49 Å; P has 4 O at 1.49–1.59 Å.

VASP's OSZICAR for S4 at 5 GPa, and the stress from its OUTCAR, to which the script adds a correction for the finite basis (the Pulay stress):
       N       E                     dE             d eps       ncg     rms          rms(c)
DAV:   1    -0.342052050606E+03   -0.34205E+03   -0.76720E+00 16552   0.287E+01    0.342E+00
DAV:   2    -0.341863290247E+03    0.18876E+00   -0.11953E+00 15288   0.282E+01    0.215E+00
DAV:   3    -0.341868545262E+03   -0.52550E-02   -0.24044E-01 18128   0.675E+00    0.149E+00
DAV:   4    -0.341869116857E+03   -0.57159E-03   -0.26698E-02 16696   0.453E+00    0.378E-01
DAV:   5    -0.341868982026E+03    0.13483E-03   -0.64022E-03 16304   0.200E+00    0.649E-02
DAV:   6    -0.341869203620E+03   -0.22159E-03   -0.21520E-03 14832   0.585E-01    0.516E-02
DAV:   7    -0.341869213599E+03   -0.99790E-05   -0.46384E-04 12656   0.623E-01    0.204E-02
DAV:   8    -0.341869189903E+03    0.23696E-04   -0.12260E-04 12728   0.286E-01    0.701E-03
DAV:   9    -0.341869194244E+03   -0.43413E-05   -0.86779E-06  7640   0.661E-02
   1 F= -.34186919E+03 E0= -.34186919E+03  d E =-.792590E-14
  in kB      46.96758    46.32005    45.58864     0.00000     0.00000     0.20392
  external pressure =       46.29 kB  Pullay stress =        0.00 kB

S7 at 5 GPa, as DFT relaxed it:
P1; a 6.503, b 8.217, c 8.812, α 110.6, β 105.1, γ 105.2
Zn 0.227 0.612 0.814
Zn 0.682 0.766 0.357
Zn 0.715 0.240 0.696
Zn 0.099 0.581 0.306
Zn 0.825 0.742 0.867
Zn 0.698 0.164 0.138
B 0.346 0.153 0.866
B 0.331 0.197 0.375
P 0.084 0.175 0.063
P 0.342 0.873 0.195
P 0.646 0.509 0.017
P 0.110 0.187 0.585
P 0.444 0.865 0.692
P 0.743 0.485 0.490
O 0.754 0.483 0.879
O 0.164 0.790 0.008
O 0.885 0.005 0.035
O 0.331 0.186 0.711
O 0.270 0.002 0.331
O 0.547 0.313 0.019
O 0.354 0.720 0.254
O 0.581 0.981 0.213
O 0.833 0.646 0.199
O 0.455 0.575 0.978
O 0.135 0.130 0.895
O 0.031 0.330 0.694
O 0.855 0.406 0.365
O 0.217 0.777 0.539
O 0.928 0.996 0.490
O 0.308 0.223 0.215
O 0.410 0.995 0.858
O 0.582 0.306 0.498
O 0.496 0.716 0.746
O 0.646 0.989 0.673
O 0.924 0.620 0.676
O 0.589 0.578 0.433
O 0.195 0.268 0.467
O 0.003 0.336 0.101
Zn has 4 or 5 O at 1.84–2.15 Å; B has 4 O at 1.43–1.51 Å; P has 4 O at 1.47–1.60 Å.

VASP's OSZICAR for S7 at 5 GPa, and the stress from its OUTCAR, to which the script adds a correction for the finite basis (the Pulay stress):
       N       E                     dE             d eps       ncg     rms          rms(c)
DAV:   1    -0.342172070851E+03   -0.34217E+03   -0.77921E+00 15496   0.311E+01    0.350E+00
DAV:   2    -0.341963643381E+03    0.20843E+00   -0.12555E+00 14232   0.301E+01    0.214E+00
DAV:   3    -0.341968723040E+03   -0.50797E-02   -0.26567E-01 16720   0.782E+00    0.147E+00
DAV:   4    -0.341969580268E+03   -0.85723E-03   -0.30430E-02 14848   0.443E+00    0.606E-01
DAV:   5    -0.341969242494E+03    0.33777E-03   -0.68928E-03 15976   0.199E+00    0.961E-02
DAV:   6    -0.341969463850E+03   -0.22136E-03   -0.27020E-03 14320   0.928E-01    0.543E-02
DAV:   7    -0.341969488561E+03   -0.24711E-04   -0.46688E-04 12040   0.552E-01    0.260E-02
DAV:   8    -0.341969492397E+03   -0.38362E-05   -0.10218E-04 11400   0.203E-01
   1 F= -.34196949E+03 E0= -.34196949E+03  d E =-.514084E-23
  in kB      48.94343    48.90133    48.82477     0.07360     0.02986     0.00987
  external pressure =       48.89 kB  Pullay stress =        0.00 kB

S1 at 5 GPa, as DFT relaxed it:
Cc; a 6.737, b 13.991, c 8.622, α 90.0, β 102.4, γ 90.0
Zn 4a 0.016 0.490 0.704
Zn 4a 0.706 0.225 0.552
Zn 4a 0.314 0.298 0.676
B 4a 0.156 0.000 0.923
P 4a 0.927 0.011 0.629
P 4a 0.811 0.334 0.879
P 4a 0.421 0.148 0.916
O 4a 0.029 0.292 0.554
O 4a 0.339 0.058 0.998
O 4a 0.981 0.034 0.978
O 4a 0.401 0.247 0.489
O 4a 0.285 0.439 0.684
O 4a 0.541 0.112 0.800
O 4a 0.992 0.386 0.842
O 4a 0.654 0.302 0.733
O 4a 0.698 0.402 0.975
O 4a 0.239 0.211 0.837
O 4a 0.133 0.013 0.753
O 4a 0.831 0.106 0.605
Zn has 4 or 5 O at 1.88–2.23 Å; B has 4 O at 1.44–1.50 Å; P has 4 O at 1.48–1.61 Å.

VASP's OSZICAR for S1 at 5 GPa, and the stress from its OUTCAR, to which the script adds a correction for the finite basis (the Pulay stress):
       N       E                     dE             d eps       ncg     rms          rms(c)
DAV:   1    -0.342190183768E+03   -0.34219E+03   -0.75405E+00 10072   0.268E+01    0.338E+00
DAV:   2    -0.342009930101E+03    0.18025E+00   -0.10786E+00  9360   0.262E+01    0.212E+00
DAV:   3    -0.342015384798E+03   -0.54547E-02   -0.22810E-01 11216   0.581E+00    0.146E+00
DAV:   4    -0.342015910984E+03   -0.52619E-03   -0.20289E-02 10360   0.325E+00    0.472E-01
DAV:   5    -0.342015735362E+03    0.17562E-03   -0.53735E-03  9952   0.167E+00    0.718E-02
DAV:   6    -0.342015882145E+03   -0.14678E-03   -0.15058E-03  9280   0.637E-01    0.503E-02
DAV:   7    -0.342015897291E+03   -0.15146E-04   -0.29112E-04  8640   0.441E-01    0.158E-02
DAV:   8    -0.342015888700E+03    0.85907E-05   -0.76815E-05  7168   0.189E-01
   1 F= -.34201589E+03 E0= -.34201589E+03  d E =-.987924E-31
  in kB      47.56604    47.50465    47.49797     0.00000    -0.00000    -0.00446
  external pressure =       47.52 kB  Pullay stress =        0.00 kB

Zn2P2O7 at 5 GPa, as DFT relaxed it:
C2/c; a 9.649, b 8.155, c 6.429, α 90.0, β 116.7, γ 90.0
Zn 8f 0.750 0.557 0.991
P 8f 0.954 0.257 0.986
O 4e 0.000 0.284 0.250
O 8f 0.891 0.247 0.523
O 8f 0.139 0.409 0.632
O 8f 0.361 0.601 0.901
Zn has 6 O at 1.99–2.28 Å; P has 4 O at 1.51–1.57 Å.

VASP's OSZICAR for Zn2P2O7 at 5 GPa, and the stress from its OUTCAR, to which the script adds a correction for the finite basis (the Pulay stress):
       N       E                     dE             d eps       ncg     rms          rms(c)
DAV:   1    -0.199030142897E+03   -0.19903E+03   -0.47964E+00  8640   0.227E+01    0.297E+00
DAV:   2    -0.198878013315E+03    0.15213E+00   -0.72964E-01  8088   0.246E+01    0.171E+00
DAV:   3    -0.198881379727E+03   -0.33664E-02   -0.13540E-01  9984   0.449E+00    0.118E+00
DAV:   4    -0.198881078880E+03    0.30085E-03   -0.89814E-03  8568   0.112E+00    0.405E-01
DAV:   5    -0.198880735253E+03    0.34363E-03   -0.12397E-03  9512   0.637E-01    0.543E-02
DAV:   6    -0.198880779250E+03   -0.43997E-04   -0.46758E-04  9856   0.176E-01    0.348E-02
DAV:   7    -0.198880767642E+03    0.11608E-04   -0.36120E-05  5848   0.119E-01    0.147E-02
DAV:   8    -0.198880761855E+03    0.57877E-05   -0.30939E-05  5752   0.696E-02
   1 F= -.19888076E+03 E0= -.19888076E+03  d E =-.118253E-15
  in kB      49.86783    49.46745    49.22540     0.00000    -0.00000     0.00251
  external pressure =       49.52 kB  Pullay stress =        0.00 kB

ZnB4O7 at 5 GPa, as DFT relaxed it:
Cmcm; a 10.743, b 6.416, c 5.123, α 90.0, β 90.0, γ 90.0
Zn 4c 0.000 0.764 0.750
B 8e 0.203 0.500 0.500
B 8g 0.883 0.810 0.250
O 4c 0.000 0.924 0.250
O 16h 0.128 0.316 0.979
O 8g 0.720 0.478 0.250
Zn has 5 O at 2.00–2.02 Å; B has 4 O at 1.43–1.54 Å.

VASP's OSZICAR for ZnB4O7 at 5 GPa, and the stress from its OUTCAR, to which the script adds a correction for the finite basis (the Pulay stress):
       N       E                     dE             d eps       ncg     rms          rms(c)
DAV:   1    -0.215181355057E+03   -0.21518E+03   -0.47966E+00  6416   0.269E+01    0.184E+00
DAV:   2    -0.215138016301E+03    0.43339E-01   -0.39903E-01  6512   0.227E+01    0.853E-01
DAV:   3    -0.215141386575E+03   -0.33703E-02   -0.50518E-02  7408   0.236E+00    0.422E-01
DAV:   4    -0.215142123113E+03   -0.73654E-03   -0.36741E-03  7664   0.105E+00    0.144E-01
DAV:   5    -0.215142270535E+03   -0.14742E-03   -0.10933E-03  7352   0.368E-01    0.312E-02
DAV:   6    -0.215142289798E+03   -0.19262E-04   -0.82778E-05  7136   0.260E-01    0.106E-02
DAV:   7    -0.215142290815E+03   -0.10172E-05   -0.11653E-05  3792   0.104E-01
   1 F= -.21514229E+03 E0= -.21514229E+03  d E =-.354161E-18
  in kB      47.51095    46.87438    47.19615    -0.00000     0.00000     0.00000
  external pressure =       47.19 kB  Pullay stress =        0.00 kB

BPO4 at 5 GPa, as DFT relaxed it:
I-4; a 4.154, b 4.154, c 6.640, α 90.0, β 90.0, γ 90.0
B 2a 0.000 0.000 0.000
P 2d 0.500 0.000 0.250
O 8g 0.663 0.740 0.377
B has 4 O at 1.46 Å; P has 4 O at 1.53 Å.

VASP's OSZICAR for BPO4 at 5 GPa, and the stress from its OUTCAR, to which the script adds a correction for the finite basis (the Pulay stress):
       N       E                     dE             d eps       ncg     rms          rms(c)
DAV:   1    -0.542614140986E+02   -0.54261E+02   -0.89991E-01  4336   0.115E+01    0.128E+00
DAV:   2    -0.542368641618E+02    0.24550E-01   -0.10071E-01  5464   0.364E+00    0.911E-01
DAV:   3    -0.542352134553E+02    0.16507E-02   -0.14431E-02  4800   0.841E-01    0.466E-01
DAV:   4    -0.542355084157E+02   -0.29496E-03   -0.17798E-03  5472   0.495E-01    0.113E-01
DAV:   5    -0.542355251529E+02   -0.16737E-04   -0.14403E-04  5480   0.112E-01    0.268E-02
DAV:   6    -0.542355246035E+02    0.54948E-06   -0.20690E-05  4864   0.413E-02    0.105E-02
DAV:   7    -0.542355233733E+02    0.12301E-05   -0.13677E-06  3296   0.119E-02
   1 F= -.54235523E+02 E0= -.54235523E+02  d E =-.215488E-16
  in kB      45.86219    45.86219    46.76846    -0.00012     0.00000     0.00000
  external pressure =       46.16 kB  Pullay stress =        0.00 kB
